# Charges and bonding: Ce3Tl2Zn2O9, polymorph S27

Calculated with VASP (r²SCAN+rVV10, r²SCAN and HSE06).

The nominal charges in Ce3Tl2Zn2O9 are Ce +4, Tl +1, Zn +2 and O -2.

Charges and bonding of Ce3Tl2Zn2O9 in polymorph S27
Structure: S27 (P1), 64 atoms
Method: Bader basins of the density in r²SCAN with rVV10, by critic2

Bader charges (e) and basin volumes (Å³), as each element's mean (± is the change with lighter settings and to HSE06, and at least 0.01)
Ce: +2.37 ± 0.11, nominal charge +4, volume 15.4, sites from +2.36 to +2.39
Tl: +0.65 ± 0.02, nominal charge +1, volume 27.3, sites from +0.61 to +0.69
Zn: +1.24 ± 0.01, nominal charge +2, volume 11.0, sites from +1.21 to +1.28
O: -1.21 ± 0.04, nominal charge -2, volume 13.3, sites from -1.25 to -1.19
Nominal charges are assumed with the formula, for every polymorph alike, and need not be this structure's oxidation states

Hirshfeld charges (e), as each element's mean
Ce +0.58, Tl +0.29, Zn +0.39, O -0.35

Least density on the line between neighbours (e/Å³), as a mean, with their mean distance and the ELF there
Zn–O: 0.60 at 1.98 Å, ELF 0.21
Ce–O: 0.49 at 2.35 Å, ELF 0.23
Tl–O: 0.28 at 2.54 Å, ELF 0.12
Zn–Zn: 0.18 at 2.73 Å, ELF 0.10
Tl–Tl: 0.10 at 3.49 Å, ELF 0.11
Tl–Zn: 0.09 at 3.29 Å, ELF 0.07

Range of the smooth density's electrostatic energy at the nuclei, among each element's sites (eV; not core levels: no exchange, correlation or one-centre terms)
Ce 0.66, Tl 0.72, Zn 0.39, O 0.45

Wall time and hardware
Rough PBE steps, only to start the orbitals (for the charges; the 3 starts that it took to settle the electrons), in VASP at 600 eV, 64 atoms of S27 (P1), 4 k-points, 384 bands: 4911 s on 16 CPU cores (AMD EPYC)
r²SCAN+rVV10, self-consistent (for the charges; the 4 passes that it took to settle the electrons), in VASP at 600 eV, 64 atoms of S27 (P1), 4 k-points, 384 bands: 12954 s on 16 CPU cores (AMD EPYC)
r²SCAN+rVV10, ELF of converged orbitals (for the charges), in VASP at 600 eV, 64 atoms of S27 (P1), 4 k-points, 384 bands: 15 s on 16 CPU cores (AMD EPYC)
Rough PBE steps, only to start the orbitals (for the charges' error bars), in VASP at 500 eV, 64 atoms of S27 (P1), 4 k-points, 390 bands: 804 s on 60 CPU cores (AMD EPYC)
r²SCAN, self-consistent (for the charges' error bars), in VASP at 500 eV, 64 atoms of S27 (P1), 4 k-points, 390 bands: 265 s on 60 CPU cores (AMD EPYC)
HSE06, self-consistent from converged r²SCAN orbitals (for the charges' error bars), in VASP at 500 eV, 64 atoms of S27 (P1), 4 k-points, 390 bands: 2211 s on 60 CPU cores (AMD EPYC)
Bader basins in critic2, 64 atoms of S27 (P1), grid 144×144×288: 27.1 s with 16 CPU threads (AMD EPYC)
Hirshfeld charges in critic2, 64 atoms of S27 (P1), grid 144×144×288: 40.9 s with 16 CPU threads (AMD EPYC)
